# Ordering by a cluster expansion and Monte Carlo: Na4SrTe2F2

DFT here is VASP in r²SCAN+rVV10.

## The cells

The lattice of Na4SrTe2F2 (F1), in its primitive cell (Å, degrees and fractional coordinates), with the shared sites' fillings Na 0.8, Sr 0.2
Cmcm; a 4.581, b 6.824, c 13.801, α 90.0, β 80.4, γ 90.0
Na/Sr 0.723 0.750 0.554
Na/Sr 0.277 0.250 0.446
F 0.184 0.750 0.632
F 0.816 0.250 0.368
F 0.938 0.750 0.124
F 0.062 0.250 0.876
Te 0.442 0.250 0.116
Te 0.558 0.750 0.884
Te 0.317 0.750 0.366
Te 0.683 0.250 0.634
Na/Sr 0.134 0.501 0.731
Na/Sr 0.866 0.001 0.269
Na/Sr 0.435 0.750 0.130
Na/Sr 0.565 0.250 0.870
Na/Sr 0.000 0.500 0.000
Na/Sr 0.000 0.000 0.000
Na/Sr 0.134 0.999 0.731
Na/Sr 0.866 0.499 0.269
These earlier DFT states of the polymorph couldn't be matched to this lattice, so the fit and its Monte Carlo leave them out. Their energies from the lowest ordering on it, in meV per atom, are F1-SQS 70.23

The last line of VASP's OSZICAR on the fine mesh, in eV for the primitive cell
F1-1, 18 atoms: 1 F= -.21626378E+03 E0= -.21626378E+03  d E =-.259042E-36
O2, 36 atoms: 1 F= -.43161346E+03 E0= -.43161346E+03  d E =-.286877E-15
O3, 36 atoms: 1 F= -.43126656E+03 E0= -.43126656E+03  d E =-.718970E-11
O4, 18 atoms: 1 F= -.21562932E+03 E0= -.21562932E+03  d E =-.127894E-33
O5, 36 atoms: 1 F= -.43100679E+03 E0= -.43100679E+03  d E =-.363613E-25
O6, 36 atoms: 1 F= -.43084179E+03 E0= -.43084179E+03  d E =-.872779E-20
O7, 18 atoms: 1 F= -.21531648E+03 E0= -.21531648E+03  d E =-.172871E-25
O8, 18 atoms: 1 F= -.21515878E+03 E0= -.21515878E+03  d E =-.116503E-12
O9, 18 atoms: 1 F= -.21507754E+03 E0= -.21507754E+03  d E =-.183484E-26
O10, 18 atoms: 1 F= -.21507147E+03 E0= -.21507147E+03  d E =-.561788E-12
O11, 36 atoms: 1 F= -.43009846E+03 E0= -.43009846E+03  d E =-.494740E-19
O12, 18 atoms: 1 F= -.21503651E+03 E0= -.21503651E+03  d E =-.484094E-27
O13, 18 atoms: 1 F= -.21498202E+03 E0= -.21498202E+03  d E =-.541658E-20
O14, 36 atoms: 1 F= -.42993722E+03 E0= -.42993722E+03  d E =-.706470E-16
O15, 18 atoms: 1 F= -.21350023E+03 E0= -.21350023E+03  d E =-.212697E-25

Orderings in DFT, in meV per atom from the lowest. Those without an earlier name are named O with their rank
| Ordering | Atoms | Space group | Volume (Å³/atom) | Gap in r²SCAN+rVV10 (eV) | DFT | Predicted with it left out |
| --- | --- | --- | --- | --- | --- | --- |
| F1-1 | 18 | Cmcm | 21.99 | 3.075 | 0.00 | 2.72 |
| O2 | 36 | P1 | 22.37 | 2.953 | 25.39 | 24.86 |
| O3 | 36 | P1 | 22.91 | 3.033 | 35.03 | 35.13 |
| O4 | 18 | Cm | 22.49 | 2.614 | 35.25 | 36.34 |
| O5 | 36 | P1 | 22.58 | 2.963 | 42.24 | 42.02 |
| O6 | 36 | P1 | 22.97 | 2.967 | 46.83 | 46.85 |
| O7 | 18 | Cm | 22.74 | 2.731 | 52.63 | 53.45 |
| O8 | 18 | Cm | 22.93 | 2.425 | 61.39 | 60.72 |
| O9 | 18 | C2/m | 23.42 | 2.770 | 65.90 | 66.13 |
| O10 | 18 | P2_1 | 23.30 | 2.782 | 66.24 | 65.74 |
| O11 | 36 | P1 | 23.61 | 2.848 | 67.48 | 67.00 |
| O12 | 18 | Amm2 | 22.92 | 2.576 | 68.18 | 69.22 |
| O13 | 18 | Cm | 23.07 | 2.856 | 71.21 | 69.85 |
| O14 | 36 | P1 | 23.47 | 2.302 | 71.95 | 72.05 |
| O15 | 18 | Cm | 25.73 | 1.165 | 153.53 | 167.03 |

## The lowest new orderings as DFT relaxed them

O2: a 8.060, b 8.057, c 13.499, α 95.8, β 95.1, γ 111.3
Sr 0.518 0.769 0.570
Sr 0.484 0.235 0.436
F 0.778 0.032 0.639
F 0.216 0.965 0.363
F 0.411 0.654 0.127
F 0.594 0.345 0.873
Te 0.409 0.156 0.125
Te 0.594 0.847 0.877
Te 0.719 0.967 0.373
Te 0.282 0.031 0.627
Na 0.692 0.196 0.743
Na 0.064 0.063 0.255
Na 0.670 0.908 0.133
Na 0.344 0.101 0.865
Na 0.752 0.252 1.000
Na 0.509 0.492 0.001
Na 0.940 0.946 0.742
Na 0.322 0.810 0.263
Na 0.016 0.265 0.568
Sr 0.983 0.734 0.436
F 0.289 0.539 0.637
F 0.717 0.464 0.361
F 0.909 0.157 0.127
F 0.089 0.847 0.873
Te 0.906 0.656 0.125
Te 0.095 0.345 0.880
Te 0.220 0.468 0.373
Te 0.777 0.535 0.627
Na 0.170 0.677 0.734
Na 0.566 0.565 0.255
Na 0.163 0.397 0.134
Na 0.826 0.597 0.866
Sr 0.249 0.750 1.000
Na 0.992 0.010 0.999
Na 0.425 0.432 0.743
Na 0.819 0.310 0.255
Energy 25.39 meV per atom.

O3: a 8.079, b 8.135, c 13.630, α 95.5, β 95.5, γ 110.9
Sr 0.520 0.785 0.562
Sr 0.490 0.254 0.439
F 0.780 0.031 0.638
F 0.232 0.005 0.360
F 0.409 0.654 0.125
F 0.596 0.342 0.876
Te 0.409 0.152 0.120
Te 0.600 0.844 0.879
Te 0.710 0.969 0.368
Te 0.281 0.037 0.626
Na 0.703 0.190 0.748
Na 0.050 0.077 0.261
Na 0.666 0.906 0.121
Na 0.350 0.081 0.878
Na 0.755 0.247 0.002
Na 0.507 0.496 0.007
Na 0.939 0.943 0.746
Sr 0.301 0.812 0.253
Na 0.980 0.221 0.553
Na 0.952 0.697 0.448
F 0.302 0.575 0.639
F 0.712 0.461 0.363
F 0.910 0.155 0.126
F 0.096 0.842 0.873
Te 0.906 0.653 0.118
Te 0.096 0.342 0.882
Te 0.219 0.473 0.373
Te 0.775 0.535 0.632
Na 0.168 0.697 0.737
Na 0.578 0.567 0.254
Na 0.161 0.391 0.123
Na 0.853 0.596 0.878
Na 0.254 0.741 0.990
Na 0.006 0.996 0.001
Sr 0.424 0.435 0.747
Na 0.817 0.320 0.254
Energy 35.03 meV per atom.

O4: a 4.543, b 6.694, c 13.504, α 89.4, β 99.7, γ 90.0
Sr 0.290 0.750 0.572
Na 0.731 0.272 0.452
F 0.824 0.749 0.639
F 0.187 0.271 0.367
F 0.067 0.748 0.125
F 0.941 0.245 0.873
Te 0.562 0.245 0.116
Te 0.441 0.744 0.873
Te 0.691 0.751 0.373
Te 0.319 0.249 0.628
Na 0.878 0.491 0.746
Sr 0.133 0.014 0.258
Na 0.560 0.728 0.112
Na 0.438 0.245 0.867
Na 0.000 0.491 0.992
Na 0.998 0.989 0.987
Na 0.876 0.005 0.744
Na 0.134 0.510 0.259
Energy 35.25 meV per atom.

O5: a 6.670, b 9.090, c 13.606, α 99.7, β 90.6, γ 90.0
Sr 0.770 0.147 0.554
Na 0.240 0.374 0.428
F 0.758 0.409 0.636
F 0.225 0.109 0.369
F 0.746 0.032 0.128
F 0.248 0.470 0.878
Te 0.251 0.279 0.119
Te 0.752 0.219 0.877
Te 0.748 0.346 0.368
Te 0.257 0.159 0.630
Na 0.503 0.435 0.746
Na 0.988 0.066 0.260
Na 0.759 0.286 0.123
Na 0.239 0.226 0.880
Na 0.500 0.500 0.001
Na 0.001 0.501 0.002
Na 0.007 0.436 0.748
Sr 0.481 0.065 0.261
Sr 0.760 0.630 0.555
Na 0.239 0.834 0.437
F 0.767 0.908 0.632
F 0.245 0.590 0.364
F 0.754 0.531 0.123
F 0.250 0.968 0.875
Te 0.249 0.781 0.119
Te 0.750 0.720 0.877
Te 0.748 0.841 0.371
Te 0.253 0.653 0.631
Sr 0.503 0.937 0.745
Na 0.003 0.565 0.256
Na 0.759 0.776 0.124
Na 0.240 0.714 0.879
Na 0.498 0.001 0.002
Na 0.999 0.000 0.002
Na 0.009 0.937 0.746
Na 0.489 0.566 0.258
Energy 42.24 meV per atom.

O6: a 6.635, b 9.258, c 13.681, α 100.3, β 90.1, γ 90.2
Na 0.761 0.181 0.548
Na 0.254 0.337 0.432
F 0.757 0.415 0.637
F 0.246 0.085 0.366
F 0.745 0.026 0.125
F 0.245 0.470 0.875
Te 0.247 0.281 0.118
Te 0.749 0.220 0.882
Te 0.748 0.344 0.362
Te 0.251 0.159 0.634
Na 0.505 0.429 0.742
Na 0.000 0.057 0.261
Sr 0.747 0.284 0.125
Na 0.238 0.225 0.881
Na 0.488 0.516 0.997
Na 0.002 0.516 0.997
Na 0.004 0.429 0.743
Na 0.494 0.058 0.263
Sr 0.763 0.619 0.553
Sr 0.246 0.872 0.444
F 0.775 0.868 0.637
F 0.243 0.620 0.367
F 0.747 0.539 0.123
F 0.251 0.965 0.874
Te 0.245 0.782 0.122
Te 0.746 0.719 0.878
Te 0.745 0.849 0.376
Te 0.262 0.652 0.628
Sr 0.513 0.940 0.742
Na 0.000 0.580 0.262
Na 0.745 0.784 0.132
Na 0.240 0.710 0.869
Na 0.486 0.984 0.004
Na 0.001 0.983 0.997
Na 0.015 0.935 0.741
Na 0.488 0.579 0.264
Energy 46.83 meV per atom.

O7: a 4.543, b 6.671, c 13.697, α 89.6, β 99.6, γ 90.0
Na 0.300 0.753 0.594
Sr 0.734 0.278 0.459
F 0.822 0.744 0.636
F 0.188 0.270 0.368
F 0.066 0.748 0.123
F 0.941 0.244 0.872
Te 0.564 0.249 0.119
Te 0.443 0.743 0.878
Te 0.689 0.757 0.368
Te 0.320 0.249 0.632
Na 0.875 0.502 0.743
Sr 0.130 0.007 0.252
Na 0.559 0.728 0.109
Na 0.437 0.244 0.865
Na 0.999 0.491 0.989
Na 0.996 0.988 0.984
Na 0.874 0.990 0.739
Na 0.131 0.511 0.254
Energy 52.63 meV per atom.

O8: a 4.529, b 6.747, c 13.698, α 88.9, β 99.5, γ 90.0
Sr 0.282 0.751 0.555
Na 0.721 0.252 0.432
F 0.821 0.746 0.633
F 0.189 0.254 0.370
F 0.065 0.753 0.123
F 0.942 0.245 0.874
Te 0.563 0.247 0.118
Te 0.441 0.749 0.874
Te 0.689 0.756 0.370
Te 0.319 0.245 0.628
Na 0.869 0.482 0.729
Na 0.139 0.016 0.270
Na 0.576 0.775 0.144
Na 0.433 0.223 0.857
Sr 0.004 0.500 0.999
Na 0.004 0.999 1.000
Na 0.872 0.996 0.734
Na 0.141 0.507 0.275
Energy 61.39 meV per atom.

O9: a 4.538, b 6.927, c 13.613, α 87.9, β 99.6, γ 90.0
Na 0.276 0.215 0.050
Na 0.724 0.785 0.950
F 0.815 0.239 0.131
F 0.185 0.761 0.869
F 0.063 0.255 0.627
F 0.937 0.745 0.373
Te 0.559 0.748 0.617
Te 0.441 0.252 0.383
Te 0.684 0.239 0.868
Te 0.316 0.761 0.132
Na 0.868 0.993 0.234
Sr 0.132 0.509 0.764
Na 0.562 0.226 0.624
Na 0.438 0.774 0.376
Na 0.000 0.000 0.500
Na 0.000 0.500 0.500
Sr 0.868 0.491 0.236
Na 0.132 0.007 0.766
Energy 65.90 meV per atom.

O10: a 4.531, b 6.897, c 13.608, α 90.0, β 99.5, γ 90.0
Na 0.277 0.790 0.550
Na 0.732 0.289 0.448
F 0.822 0.765 0.630
F 0.186 0.265 0.368
F 0.066 0.744 0.125
F 0.941 0.244 0.873
Te 0.562 0.237 0.116
Te 0.446 0.737 0.882
Te 0.687 0.749 0.367
Te 0.321 0.248 0.631
Sr 0.874 0.509 0.737
Sr 0.134 0.009 0.261
Na 0.565 0.717 0.123
Na 0.442 0.217 0.876
Na 0.007 0.481 0.005
Na 0.001 0.980 0.994
Na 0.870 0.007 0.731
Na 0.138 0.508 0.268
Energy 66.24 meV per atom.

O11: a 8.204, b 8.192, c 13.750, α 94.3, β 97.1, γ 110.9
Na 0.559 0.296 0.435
Na 0.080 0.282 0.535
F 0.750 0.493 0.363
F 0.751 0.986 0.638
F 0.601 0.345 0.874
F 0.910 0.155 0.129
Te 0.098 0.342 0.882
Te 0.408 0.151 0.118
Te 0.771 0.538 0.633
Te 0.706 0.982 0.374
Na 0.836 0.334 0.265
Na 0.936 0.913 0.731
Na 0.831 0.608 0.876
Na 0.657 0.918 0.130
Na 0.235 0.728 0.998
Na 0.508 0.519 0.009
Na 0.592 0.578 0.260
Sr 0.704 0.192 0.738
Na 0.957 0.740 0.443
Sr 0.496 0.750 0.551
F 0.151 0.916 0.362
F 0.283 0.538 0.629
F 0.081 0.837 0.876
F 0.404 0.659 0.126
Te 0.588 0.850 0.883
Te 0.902 0.652 0.114
Te 0.284 0.031 0.635
Te 0.246 0.454 0.360
Sr 0.299 0.815 0.260
Na 0.429 0.446 0.738
Sr 0.336 0.090 0.878
Na 0.171 0.386 0.130
Na 0.768 0.264 0.014
Na 0.985 0.993 0.009
Na 0.038 0.063 0.270
Na 0.165 0.660 0.730
Energy 67.48 meV per atom.

O12: a 4.637, b 6.633, c 13.614, α 90.0, β 99.8, γ 90.0
Sr 0.286 0.750 0.573
Na 0.726 0.249 0.453
F 0.821 0.750 0.643
F 0.195 0.249 0.389
F 0.062 0.751 0.123
F 0.939 0.250 0.877
Te 0.563 0.250 0.126
Te 0.442 0.750 0.885
Te 0.689 0.749 0.378
Te 0.320 0.250 0.640
Na 0.874 0.491 0.747
Na 0.143 0.014 0.286
Sr 0.567 0.750 0.134
Na 0.436 0.250 0.872
Na 0.997 0.490 0.994
Na 0.997 0.011 0.994
Na 0.874 0.008 0.747
Na 0.143 0.484 0.286
Energy 68.18 meV per atom.

O13: a 4.651, b 6.608, c 13.710, α 89.9, β 99.8, γ 90.0
Sr 0.277 0.752 0.554
Na 0.710 0.249 0.420
F 0.816 0.752 0.633
F 0.187 0.247 0.374
F 0.070 0.749 0.140
F 0.944 0.251 0.888
Te 0.563 0.249 0.127
Te 0.443 0.751 0.886
Te 0.688 0.748 0.376
Te 0.321 0.252 0.641
Na 0.868 0.507 0.737
Na 0.136 0.999 0.272
Na 0.573 0.748 0.147
Sr 0.441 0.251 0.883
Na 0.012 0.509 0.024
Na 0.012 0.990 0.025
Na 0.869 0.996 0.737
Na 0.136 0.498 0.273
Energy 71.21 meV per atom.

O14: a 8.247, b 8.252, c 13.714, α 95.9, β 96.1, γ 112.8
Na 0.437 0.192 0.467
Na 0.000 0.263 0.573
F 0.785 0.544 0.362
F 0.775 0.020 0.636
F 0.593 0.341 0.871
F 0.903 0.167 0.123
Te 0.092 0.340 0.879
Te 0.415 0.169 0.120
Te 0.768 0.524 0.624
Te 0.705 0.985 0.372
Sr 0.833 0.329 0.268
Na 0.943 0.930 0.728
Na 0.833 0.581 0.855
Na 0.635 0.922 0.118
Na 0.253 0.735 0.990
Na 0.499 0.497 0.985
Sr 0.576 0.590 0.258
Na 0.691 0.187 0.735
Na 0.014 0.767 0.461
Sr 0.511 0.754 0.571
F 0.207 0.956 0.376
F 0.282 0.523 0.636
F 0.096 0.837 0.878
F 0.412 0.660 0.119
Te 0.596 0.841 0.880
Te 0.911 0.658 0.117
Te 0.288 0.011 0.640
Te 0.237 0.464 0.367
Na 0.301 0.828 0.268
Na 0.424 0.411 0.734
Na 0.359 0.078 0.864
Na 0.160 0.423 0.121
Na 0.746 0.261 0.988
Sr 0.002 0.001 0.998
Na 0.064 0.054 0.280
Na 0.169 0.662 0.734
Energy 71.95 meV per atom.

O15: a 4.454, b 7.298, c 14.423, α 89.9, β 98.9, γ 90.0
Na 0.279 0.750 0.544
Na 0.730 0.246 0.454
F 0.812 0.751 0.614
F 0.195 0.250 0.384
F 0.059 0.749 0.110
F 0.949 0.250 0.889
Te 0.562 0.245 0.115
Te 0.446 0.746 0.884
Te 0.687 0.753 0.368
Te 0.320 0.249 0.631
Na 0.850 0.505 0.691
Na 0.155 0.007 0.305
Na 0.585 0.753 0.160
Na 0.423 0.255 0.838
Sr 0.005 0.498 0.001
Sr 0.003 0.998 0.998
Na 0.851 0.995 0.692
Na 0.157 0.497 0.309
Energy 153.53 meV per atom.

## Every temperature

Canonical Monte Carlo (mchammer), cooling 16 boxes of 12×6×2 cells with 1440 shared sites, for about 116 kept sweeps at each temperature. Energies are from the lowest ordering in DFT, and ± is the standard error over the boxes. Vibrations are left out. The random limit has 87.25 meV per atom (± 4.01 over refits, for its height over the lowest ordering's fitted energy), and an entropy of 0.2780 k per atom, from which the rest is integrated. Its error grows on cooling, and can take it below zero
| T (K) | Energy (meV/atom) | Heat capacity (k per shared site) | Entropy (k/atom) | Free energy (meV/atom) |
| --- | --- | --- | --- | --- |
| 40000 | 81.35 ± 0.10 | 0.004 ± 0.000 | 0.2771 | −873.95 |
| 16000 | 71.52 ± 0.11 | 0.020 ± 0.001 | 0.2722 | −303.72 |
| 9000 | 60.36 ± 0.12 | 0.058 ± 0.003 | 0.2609 | −141.99 |
| 6000 | 49.65 ± 0.05 | 0.100 ± 0.006 | 0.2437 | −76.33 |
| 4000 | 36.89 ± 0.06 | 0.169 ± 0.009 | 0.2128 | −36.46 |
| 3000 | 27.34 ± 0.06 | 0.225 ± 0.007 | 0.1805 | −19.32 |
| 2400 | 19.89 ± 0.05 | 0.281 ± 0.010 | 0.1481 | −10.73 |
| 2254 | 17.84 ± 0.03 | 0.275 ± 0.008 | 0.1378 | −8.93 |
| 2168 | 16.58 ± 0.06 | 0.295 ± 0.009 | 0.1312 | −7.93 |
| 2081 | 15.38 ± 0.03 | 0.282 ± 0.008 | 0.1247 | −6.97 |
| 2000 | 14.21 ± 0.04 | 0.304 ± 0.009 | 0.1180 | −6.13 |
| 1908 | 12.81 ± 0.03 | 0.314 ± 0.010 | 0.1097 | −5.22 |
| 1821 | 11.51 ± 0.04 | 0.311 ± 0.009 | 0.1015 | −4.43 |
| 1700 | 9.65 ± 0.04 | 0.291 ± 0.009 | 0.0893 | −3.43 |
| 1648 | 8.86 ± 0.04 | 0.296 ± 0.007 | 0.0838 | −3.04 |
| 1561 | 7.64 ± 0.03 | 0.298 ± 0.012 | 0.0750 | −2.45 |
| 1450 | 6.04 ± 0.03 | 0.260 ± 0.013 | 0.0626 | −1.79 |
| 1387 | 5.18 ± 0.05 | 0.281 ± 0.016 | 0.0556 | −1.47 |
| 1200 | 2.98 ± 0.07 | 0.194 ± 0.021 | 0.0358 | −0.72 |
| 1050 | 1.49 ± 0.08 | 0.120 ± 0.018 | 0.0203 | −0.35 |
| 900 | 0.78 ± 0.06 | 0.051 ± 0.007 | 0.0119 | −0.14 |
| 780 | 0.30 ± 0.05 | 0.020 ± 0.005 | 0.0051 | −0.05 |
| 680 | 0.24 ± 0.04 | 0.010 ± 0.004 | 0.0043 | −0.01 |
| 600 | 0.13 ± 0.04 | 0.009 ± 0.004 | 0.0021 | 0.02 |
| 520 | 0.09 ± 0.03 | 0.003 ± 0.003 | 0.0013 | 0.03 |
| 450 | 0.07 ± 0.03 | 0.003 ± 0.002 | 0.0008 | 0.04 |
| 390 | 0.04 ± 0.02 | 0.005 ± 0.004 | 0.0000 | 0.04 |
| 340 | 0.02 ± 0.02 | 0.000 ± 0.000 | −0.0007 | 0.04 |
| 300 | 0.02 ± 0.02 | 0.000 ± 0.000 | −0.0007 | 0.03 |
| 260 | 0.02 ± 0.02 | 0.000 ± 0.000 | −0.0007 | 0.03 |
| 225 | 0.00 ± 0.00 | 0.008 ± 0.008 | −0.0013 | 0.03 |
| 195 | 0.00 ± 0.00 | 0.000 ± 0.000 | −0.0015 | 0.02 |
| 170 | 0.00 ± 0.00 | 0.000 ± 0.000 | −0.0015 | 0.02 |
| 145 | 0.00 ± 0.00 | 0.000 ± 0.000 | −0.0015 | 0.02 |
| 125 | 0.00 ± 0.00 | 0.000 ± 0.000 | −0.0015 | 0.02 |
| 105 | 0.00 ± 0.00 | 0.000 ± 0.000 | −0.0015 | 0.01 |
| 90 | 0.00 ± 0.00 | 0.000 ± 0.000 | −0.0015 | 0.01 |
| 75 | 0.00 ± 0.00 | 0.000 ± 0.000 | −0.0015 | 0.01 |
| 62 | 0.00 ± 0.00 | 0.000 ± 0.000 | −0.0015 | 0.01 |
| 50 | 0.00 ± 0.00 | 0.000 ± 0.000 | −0.0015 | 0.01 |
| 40 | 0.00 ± 0.00 | 0.000 ± 0.000 | −0.0015 | 0.01 |

Order of Na/Sr in those boxes. α is the Warren–Cowley parameter of a shell, with its number of neighbours: negative where unlike neighbours are commoner than by chance. The strongest wave's share of the occupations' variance, and the correlation beyond a quarter of the box along each axis (a root mean square), are near 0 without long-range order. Both leave out the order that comes from each element's preference for kinds of site, which the next table has, so they are also 0 in a crystal that is fully ordered in that way
| T (K) | α at 3.40 Å (4.4) | α at 3.71 Å (2.4) | α at 4.24 Å (0.8) | α at 4.36 Å (0.8) | α at 4.58 Å (2) | Strongest wave | Far along a | Far along b | Far along c |
| --- | --- | --- | --- | --- | --- | --- | --- | --- | --- |
| 40000 | 0.048 | −0.050 | −0.084 | −0.150 | 0.002 | 0.027 | 0.03 | 0.03 | 0.03 |
| 16000 | 0.121 | −0.124 | −0.207 | −0.326 | 0.015 | 0.026 | 0.03 | 0.03 | 0.03 |
| 9000 | 0.220 | −0.210 | −0.352 | −0.489 | 0.051 | 0.026 | 0.03 | 0.03 | 0.03 |
| 6000 | 0.333 | −0.304 | −0.528 | −0.564 | 0.107 | 0.025 | 0.03 | 0.03 | 0.03 |
| 4000 | 0.483 | −0.437 | −0.787 | −0.521 | 0.234 | 0.023 | 0.02 | 0.03 | 0.03 |
| 3000 | 0.607 | −0.565 | −1.039 | −0.345 | 0.365 | 0.019 | 0.02 | 0.02 | 0.02 |
| 2400 | 0.711 | −0.679 | −1.279 | −0.108 | 0.503 | 0.015 | 0.02 | 0.02 | 0.02 |
| 2254 | 0.740 | −0.714 | −1.348 | −0.027 | 0.546 | 0.014 | 0.02 | 0.02 | 0.02 |
| 2168 | 0.759 | −0.736 | −1.397 | 0.027 | 0.573 | 0.013 | 0.01 | 0.01 | 0.02 |
| 2081 | 0.776 | −0.757 | −1.440 | 0.081 | 0.600 | 0.012 | 0.01 | 0.01 | 0.01 |
| 2000 | 0.793 | −0.779 | −1.487 | 0.137 | 0.628 | 0.012 | 0.01 | 0.01 | 0.01 |
| 1908 | 0.814 | −0.805 | −1.542 | 0.208 | 0.660 | 0.011 | 0.01 | 0.01 | 0.01 |
| 1821 | 0.833 | −0.829 | −1.595 | 0.275 | 0.691 | 0.010 | 0.01 | 0.01 | 0.01 |
| 1700 | 0.860 | −0.866 | −1.673 | 0.376 | 0.737 | 0.008 | 0.01 | 0.01 | 0.01 |
| 1648 | 0.872 | −0.883 | −1.709 | 0.424 | 0.759 | 0.008 | 0.01 | 0.01 | 0.01 |
| 1561 | 0.890 | −0.909 | −1.763 | 0.497 | 0.791 | 0.007 | 0.01 | 0.01 | 0.01 |
| 1450 | 0.914 | −0.943 | −1.835 | 0.597 | 0.833 | 0.005 | 0.01 | 0.01 | 0.01 |
| 1387 | 0.926 | −0.961 | −1.874 | 0.649 | 0.856 | 0.004 | 0.01 | 0.01 | 0.01 |
| 1200 | 0.958 | −1.011 | −1.979 | 0.795 | 0.916 | 0.003 | 0.00 | 0.00 | 0.00 |
| 1050 | 0.980 | −1.046 | −2.051 | 0.897 | 0.959 | 0.001 | 0.00 | 0.00 | 0.00 |
| 900 | 0.989 | −1.063 | −2.086 | 0.946 | 0.978 | 0.000 | 0.00 | 0.00 | 0.00 |
| 780 | 0.996 | −1.076 | −2.110 | 0.979 | 0.992 | 0.000 | 0.00 | 0.00 | 0.00 |
| 680 | 0.997 | −1.077 | −2.112 | 0.983 | 0.993 | 0.000 | 0.00 | 0.00 | 0.00 |
| 600 | 0.998 | −1.080 | −2.118 | 0.991 | 0.996 | 0.000 | 0.00 | 0.00 | 0.00 |
| 520 | 0.999 | −1.081 | −2.120 | 0.994 | 0.997 | 0.000 | 0.00 | 0.00 | 0.00 |
| 450 | 0.999 | −1.082 | −2.121 | 0.995 | 0.998 | 0.000 | 0.00 | 0.00 | 0.00 |
| 390 | 0.999 | −1.082 | −2.123 | 0.997 | 0.999 | 0.000 | 0.00 | 0.00 | 0.00 |
| 340 | 1.000 | −1.083 | −2.124 | 0.999 | 0.999 | 0.000 | 0.00 | 0.00 | 0.00 |
| 300 | 1.000 | −1.083 | −2.124 | 0.999 | 0.999 | 0.000 | 0.00 | 0.00 | 0.00 |
| 260 | 1.000 | −1.083 | −2.124 | 0.999 | 0.999 | 0.000 | 0.00 | 0.00 | 0.00 |
| 225 | 1.000 | −1.083 | −2.125 | 1.000 | 1.000 | 0.000 | 0.00 | 0.00 | 0.00 |
| 195 | 1.000 | −1.083 | −2.125 | 1.000 | 1.000 | 0.000 | 0.00 | 0.00 | 0.00 |
| 170 | 1.000 | −1.083 | −2.125 | 1.000 | 1.000 | 0.000 | 0.00 | 0.00 | 0.00 |
| 145 | 1.000 | −1.083 | −2.125 | 1.000 | 1.000 | 0.000 | 0.00 | 0.00 | 0.00 |
| 125 | 1.000 | −1.083 | −2.125 | 1.000 | 1.000 | 0.000 | 0.00 | 0.00 | 0.00 |
| 105 | 1.000 | −1.083 | −2.125 | 1.000 | 1.000 | 0.000 | 0.00 | 0.00 | 0.00 |
| 90 | 1.000 | −1.083 | −2.125 | 1.000 | 1.000 | 0.000 | 0.00 | 0.00 | 0.00 |
| 75 | 1.000 | −1.083 | −2.125 | 1.000 | 1.000 | 0.000 | 0.00 | 0.00 | 0.00 |
| 62 | 1.000 | −1.083 | −2.125 | 1.000 | 1.000 | 0.000 | 0.00 | 0.00 | 0.00 |
| 50 | 1.000 | −1.083 | −2.125 | 1.000 | 1.000 | 0.000 | 0.00 | 0.00 | 0.00 |
| 40 | 1.000 | −1.083 | −2.125 | 1.000 | 1.000 | 0.000 | 0.00 | 0.00 | 0.00 |

The three sizes side by side, as 6×4×1 / 6×6×2 / 12×6×2 cells, with about 2667 / 318 / 116 kept sweeps at each temperature. A larger box whose energy stays above a smaller one's may have fallen out of equilibrium, and its entropy is then too high
| T (K) | Energy (meV/atom) | Heat capacity (k per shared site) | Strongest wave of Na/Sr |
| --- | --- | --- | --- |
| 40000 | 81.08 / 81.39 / 81.35 | 0.00 / 0.00 / 0.00 | 0.13 / 0.05 / 0.03 |
| 16000 | 71.24 / 71.51 / 71.52 | 0.02 / 0.02 / 0.02 | 0.13 / 0.05 / 0.03 |
| 9000 | 60.11 / 60.59 / 60.36 | 0.05 / 0.05 / 0.06 | 0.12 / 0.05 / 0.03 |
| 6000 | 49.52 / 49.70 / 49.65 | 0.10 / 0.11 / 0.10 | 0.12 / 0.05 / 0.03 |
| 4000 | 36.58 / 37.04 / 36.89 | 0.17 / 0.17 / 0.17 | 0.10 / 0.04 / 0.02 |
| 3000 | 27.20 / 27.26 / 27.34 | 0.24 / 0.23 / 0.22 | 0.09 / 0.03 / 0.02 |
| 2400 | 19.56 / 19.81 / 19.89 | 0.28 / 0.29 / 0.28 | 0.07 / 0.03 / 0.02 |
| 2254 | 17.57 / 17.81 / 17.84 | 0.29 / 0.29 / 0.28 | 0.06 / 0.03 / 0.01 |
| 2168 | 16.41 / 16.49 / 16.58 | 0.30 / 0.30 / 0.30 | 0.06 / 0.02 / 0.01 |
| 2081 | 15.11 / 15.29 / 15.38 | 0.30 / 0.30 / 0.28 | 0.05 / 0.02 / 0.01 |
| 2000 | 13.89 / 14.13 / 14.21 | 0.30 / 0.31 / 0.30 | 0.05 / 0.02 / 0.01 |
| 1908 | 12.46 / 12.72 / 12.81 | 0.31 / 0.31 / 0.31 | 0.05 / 0.02 / 0.01 |
| 1821 | 11.21 / 11.42 / 11.51 | 0.31 / 0.31 / 0.31 | 0.04 / 0.02 / 0.01 |
| 1700 | 9.44 / 9.59 / 9.65 | 0.31 / 0.31 / 0.29 | 0.04 / 0.01 / 0.01 |
| 1648 | 8.67 / 8.88 / 8.86 | 0.31 / 0.31 / 0.30 | 0.03 / 0.01 / 0.01 |
| 1561 | 7.23 / 7.58 / 7.64 | 0.30 / 0.30 / 0.30 | 0.03 / 0.01 / 0.01 |
| 1450 | 5.73 / 5.96 / 6.04 | 0.30 / 0.29 / 0.26 | 0.02 / 0.01 / 0.01 |
| 1387 | 4.91 / 5.21 / 5.18 | 0.26 / 0.26 / 0.28 | 0.02 / 0.01 / 0.00 |
| 1200 | 2.51 / 2.76 / 2.98 | 0.23 / 0.19 / 0.19 | 0.01 / 0.00 / 0.00 |
| 1050 | 1.20 / 1.45 / 1.49 | 0.16 / 0.11 / 0.12 | 0.00 / 0.00 / 0.00 |
| 900 | 0.40 / 0.45 / 0.78 | 0.08 / 0.06 / 0.05 | 0.00 / 0.00 / 0.00 |
| 780 | 0.07 / 0.23 / 0.30 | 0.02 / 0.04 / 0.02 | 0.00 / 0.00 / 0.00 |
| 680 | 0.02 / 0.05 / 0.24 | 0.01 / 0.01 / 0.01 | 0.00 / 0.00 / 0.00 |
| 600 | 0.01 / 0.03 / 0.13 | 0.00 / 0.01 / 0.01 | 0.00 / 0.00 / 0.00 |
| 520 | 0.00 / 0.00 / 0.09 | 0.00 / 0.00 / 0.00 | 0.00 / 0.00 / 0.00 |
| 450 | 0.00 / 0.00 / 0.07 | 0.00 / 0.00 / 0.00 | 0.00 / 0.00 / 0.00 |
| 390 | 0.00 / 0.00 / 0.04 | 0.00 / 0.00 / 0.00 | 0.00 / 0.00 / 0.00 |
| 340 | 0.00 / 0.00 / 0.02 | 0.00 / 0.00 / 0.00 | 0.00 / 0.00 / 0.00 |
| 300 | 0.00 / 0.00 / 0.02 | 0.00 / 0.00 / 0.00 | 0.00 / 0.00 / 0.00 |
| 260 | 0.00 / 0.00 / 0.02 | 0.00 / 0.00 / 0.00 | 0.00 / 0.00 / 0.00 |
| 225 | 0.00 / 0.00 / 0.00 | 0.00 / 0.00 / 0.01 | 0.00 / 0.00 / 0.00 |
| 195 | 0.00 / 0.00 / 0.00 | 0.00 / 0.00 / 0.00 | 0.00 / 0.00 / 0.00 |
| 170 | 0.00 / 0.00 / 0.00 | 0.00 / 0.00 / 0.00 | 0.00 / 0.00 / 0.00 |
| 145 | 0.00 / 0.00 / 0.00 | 0.00 / 0.00 / 0.00 | 0.00 / 0.00 / 0.00 |
| 125 | 0.00 / 0.00 / 0.00 | 0.00 / 0.00 / 0.00 | 0.00 / 0.00 / 0.00 |
| 105 | 0.00 / 0.00 / 0.00 | 0.00 / 0.00 / 0.00 | 0.00 / 0.00 / 0.00 |
| 90 | 0.00 / 0.00 / 0.00 | 0.00 / 0.00 / 0.00 | 0.00 / 0.00 / 0.00 |
| 75 | 0.00 / 0.00 / 0.00 | 0.00 / 0.00 / 0.00 | 0.00 / 0.00 / 0.00 |
| 62 | 0.00 / 0.00 / 0.00 | 0.00 / 0.00 / 0.00 | 0.00 / 0.00 / 0.00 |
| 50 | 0.00 / 0.00 / 0.00 | 0.00 / 0.00 / 0.00 | 0.00 / 0.00 / 0.00 |
| 40 | 0.00 / 0.00 / 0.00 | 0.00 / 0.00 / 0.00 | 0.00 / 0.00 / 0.00 |
